# A shear to the peak of the stress for F1-1: Ti2Si3Se9O

Its self-consistent runs, the preliminary ones and those for corrections included. Energies and band edges depend on the cutoff and k-points, and different programs and functionals share no zero. A gap that is reported also takes in k-points off these meshes
| Program | Functional | Cutoff (eV) | Cell | Å³/atom | k-points | Energy (eV) | Band edges on its mesh (eV) | Pressure (GPa) | Largest force (eV/Å) |
| --- | --- | --- | --- | --- | --- | --- | --- | --- | --- |
| Our DFT code | r2scan+rvv10 | 500 | Ti4Si6O2Se18 | 23.775 | 30 | −113590.26756 | 7.0201 7.0325 | −0.001 | 0.0041 |
| Our DFT code | r2scan+rvv10 | 500 | Ti4Si6O2Se18 | 23.775 | 48 | −113590.26768 | 7.0259 7.0272 | −0.001 | 0.0038 |
| Our DFT code | r2scan+rvv10 | 500 | Ti4Si6O2Se18 | 23.775 | 51 | −113590.26456 |  | 0.004 | 0.0012 |
| Our DFT code | r2scan+rvv10 | 500 | Ti4Si6O2Se18 | 24.013 | 51 | −113590.23840 | 6.8711 6.9062 | −0.454 | 0.0018 |
| Our DFT code | r2scan+rvv10 | 500 | Ti4Si6O2Se18 | 24.013 | 51 | −113590.24990 |  | −0.278 | 0.0013 |
| Our DFT code | r2scan+rvv10 | 500 | Ti4Si6O2Se18 | 24.013 | 51 | −113590.25890 |  | −0.132 | 0.0021 |
| Our DFT code | r2scan+rvv10 | 500 | Ti4Si6O2Se18 | 23.775 | 51 | −113590.26082 |  | 0.005 | 0.0020 |
| Our DFT code | r2scan+rvv10 | 500 | Ti4Si6O2Se18 | 23.775 | 51 | −113590.26280 |  | −0.027 | 0.0013 |
| Our DFT code | r2scan+rvv10 | 500 | Ti4Si6O2Se18 | 23.779 | 51 | −113590.26466 |  | −0.001 | 0.0005 |
| Our DFT code | r2scan+rvv10 | 500 | Ti4Si6O2Se18 | 23.790 | 51 | −113590.22475 |  | 0.035 | 0.0014 |
| Our DFT code | r2scan+rvv10 | 500 | Ti4Si6O2Se18 | 23.858 | 51 | −113590.22517 |  | −0.004 | 0.0024 |
| Our DFT code | r2scan+rvv10 | 500 | Ti4Si6O2Se18 | 23.851 | 51 | −113590.22517 |  | 0.001 | 0.0017 |
| Our DFT code | r2scan+rvv10 | 500 | Ti4Si6O2Se18 | 23.948 | 51 | −113590.11850 |  | 0.080 | 0.0008 |
| Our DFT code | r2scan+rvv10 | 500 | Ti4Si6O2Se18 | 24.048 | 51 | −113590.12027 |  | 0.022 | 0.0022 |
| Our DFT code | r2scan+rvv10 | 500 | Ti4Si6O2Se18 | 24.074 | 51 | −113590.12040 |  | 0.002 | 0.0007 |
| Our DFT code | r2scan+rvv10 | 500 | Ti4Si6O2Se18 | 24.297 | 51 | −113590.00306 | 6.7790 6.7812 | 0.047 | 0.0020 |
| Our DFT code | r2scan+rvv10 | 500 | Ti4Si6O2Se18 | 24.375 | 51 | −113590.00453 | 6.7400 6.7419 | 0.001 | 0.0010 |
| Our DFT code | r2scan+rvv10 | 500 | Ti4Si6O2Se18 | 24.378 | 51 | −113590.00458 | 6.7375 6.7394 | −0.001 | 0.0014 |
